# A search for the voltage window for F1-1: ScTl8FeBr12Cl2

Its self-consistent runs, the preliminary ones and those for corrections included. Energies and band edges depend on the cutoff and k-points, and different programs and functionals share no zero
| Program | Functional | Cutoff (eV) | Cell | Å³/atom | k-points | Energy (eV) | Pressure (GPa) | Largest force (eV/Å) |
| --- | --- | --- | --- | --- | --- | --- | --- | --- |
| VASP | r2scan+rvv10 (spin) | 500 | Fe2Br6 | 29.284 | 5 | −114.13127 |  | 0.0897 |
| VASP | r2scan+rvv10 (spin) | 600 | Fe2Br6 | 27.359 | 4 | −114.30814 | −0.011 | 0.0051 |
| VASP | r2scan+rvv10 | 500 | Fe2Br6 | 27.359 | 5 | −110.55025 |  | 1.2240 |
| VASP | r2scan+rvv10 (spin) | 500 | Fe2Br6 | 27.359 | 5 | −114.18080 |  | 0.0114 |
| VASP | r2scan+rvv10 (spin) | 500 | Fe2Br6 | 27.359 | 5 | −114.19061 |  | 0.0589 |
| VASP | r2scan+rvv10 (spin) | 500 | Fe4Br12 | 27.359 | 4 | −228.40699 |  | 0.0177 |
| VASP | r2scan+rvv10 (spin) | 500 | Fe2Br6 | 27.359 | 8 | −114.18058 |  | 0.0116 |
| VASP | r2scan+rvv10 (spin) | 500 | Fe4Br12 | 27.359 | 4 | −228.37706 |  | 0.0552 |
| VASP | r2scan+rvv10 (spin) | 600 | Fe4Br12 | 27.359 | 10 | −228.66601 | −0.036 | 0.0141 |
| VASP | r2scan+rvv10 (spin) | 500 | Tl1Br1 | 32.160 | 10 | −67.58338 |  | 0.0000 |
| VASP | r2scan+rvv10 | 600 | Tl1Br1 | 30.655 | 8 | −67.60516 | 0.065 | 0.0000 |
| VASP | r2scan+rvv10 | 600 | Tl1Br1 | 30.655 | 28 | −67.59419 | 0.182 | 0.0000 |
| VASP | r2scan+rvv10 (spin) | 500 | Tl6Sc2Br12 | 32.253 | 5 | −527.13344 |  | 0.0698 |
| VASP | r2scan+rvv10 | 600 | Tl6Sc2Br12 | 31.008 | 4 | −527.20849 | 0.064 | 0.0088 |
| VASP | r2scan+rvv10 | 600 | Tl6Sc2Br12 | 31.008 | 9 | −527.23983 | 0.040 | 0.0111 |
| VASP | r2scan+rvv10 (spin) | 500 | Tl4Fe4Cl16 | 31.522 | 5 | −391.67485 |  | 0.0984 |
| VASP | r2scan+rvv10 (spin) | 600 | Tl4Fe4Cl16 | 28.402 | 5 | −392.27037 | 0.023 | 0.0128 |
| VASP | r2scan+rvv10 | 500 | Tl4Fe4Cl16 | 28.402 | 5 | −379.66244 |  | 0.9891 |
| VASP | r2scan+rvv10 (spin) | 500 | Tl4Fe4Cl16 | 28.402 | 5 | −391.96419 |  | 0.0131 |
| VASP | r2scan+rvv10 (spin) | 500 | Tl4Fe4Cl16 | 28.402 | 5 | −391.98691 |  | 0.0171 |
| VASP | r2scan+rvv10 (spin) | 500 | Tl4Fe4Cl16 | 28.402 | 5 | −391.99299 |  | 0.0153 |
| VASP | r2scan+rvv10 (spin) | 600 | Tl4Fe4Cl16 | 28.402 | 12 | −392.30175 | 0.335 | 0.0113 |
| VASP | r2scan+rvv10 (spin) | 500 | Fe1Br2 | 27.953 | 21 | −43.25956 |  | 0.1040 |
| VASP | r2scan+rvv10 (spin) | 600 | Fe1Br2 | 25.203 | 34 | −43.48288 | −0.045 | 0.0106 |
| VASP | r2scan+rvv10 (spin) | 600 | Fe1Br2 | 25.170 | 21 | −43.47901 | −0.066 | 0.0044 |
| VASP | r2scan+rvv10 (spin) | 600 | Fe1Br2 | 25.170 | 78 | −43.35474 | −0.879 | 0.0968 |
| VASP | r2scan+rvv10 | 500 | Fe1Br2 | 25.170 | 53 | −41.77702 |  | 1.3091 |
| VASP | r2scan+rvv10 (spin) | 500 | Fe1Br2 | 25.170 | 53 | −43.29041 |  | 0.0918 |
| VASP | r2scan+rvv10 (spin) | 500 | Fe2Br4 | 25.170 | 30 | −86.85151 |  | 0.0267 |
| VASP | r2scan+rvv10 (spin) | 500 | Fe2Br4 | 25.170 | 46 | −86.84383 |  | 0.0450 |
| VASP | r2scan+rvv10 (spin) | 500 | Fe2Br4 | 25.170 | 32 | −86.57858 |  | 0.0859 |
| VASP | r2scan+rvv10 (spin) | 500 | Fe1Br2 | 25.170 | 60 | −43.28629 |  | 0.0902 |
| VASP | r2scan+rvv10 (spin) | 500 | Fe2Br4 | 25.170 | 34 | −86.85134 |  | 0.0260 |
| VASP | r2scan+rvv10 (spin) | 500 | Fe1Br2 | 25.170 | 60 | −43.28947 |  | 0.0913 |
| VASP | r2scan+rvv10 (spin) | 500 | Fe2Br4 | 25.170 | 50 | −86.84550 |  | 0.0436 |
| VASP | r2scan+rvv10 (spin) | 500 | Fe4Br8 | 25.170 | 20 | −172.93801 |  | 0.2965 |
| VASP | r2scan+rvv10 (spin) | 500 | Fe1Br2 | 25.170 | 57 | −43.29341 |  | 0.0928 |
| VASP | r2scan+rvv10 (spin) | 600 | Fe2Br4 | 25.070 | 11 | −86.92982 | 0.055 | 0.0083 |
| VASP | r2scan+rvv10 (spin) | 600 | Fe2Br4 | 25.024 | 14 | −86.96657 | 0.047 | 0.0123 |
| VASP | r2scan+rvv10 (spin) | 600 | Fe2Br4 | 25.024 | 46 | −86.96729 | 0.200 | 0.0110 |
| VASP | r2scan+rvv10 (spin) | 500 | Fe1Br2 | 27.953 | 53 | −43.25395 |  | 0.1001 |
| VASP | r2scan+rvv10 (spin) | 500 | Fe2Br4 | 27.953 | 34 | −86.35913 |  | 0.1101 |
| VASP | r2scan+rvv10 (spin) | 500 | Fe1Br2 | 27.953 | 60 | −43.25279 |  | 0.1001 |
| VASP | r2scan+rvv10 (spin) | 500 | Li6Fe1Cl8 | 17.914 | 3 | −113.84017 |  | 0.0056 |
| VASP | r2scan+rvv10 (spin) | 600 | Li6Fe1Cl8 | 17.473 | 4 | −113.95874 | 0.005 | 0.0042 |
| VASP | r2scan+rvv10 | 500 | Li6Fe1Cl8 | 17.473 | 8 | −112.72964 |  | 0.7413 |
| VASP | r2scan+rvv10 (spin) | 500 | Li6Fe1Cl8 | 17.473 | 8 | −113.85540 |  | 0.0003 |
| VASP | r2scan+rvv10 (spin) | 500 | Li12Fe2Cl16 | 17.473 | 10 | −228.54524 |  | 0.0770 |
| VASP | r2scan+rvv10 (spin) | 500 | Li6Fe1Cl8 | 17.470 | 13 | −113.84115 |  | 0.0724 |
| VASP | r2scan+rvv10 (spin) | 500 | Li6Fe1Cl8 | 17.470 | 13 | −114.26929 |  | 0.0422 |
| VASP | r2scan+rvv10 (spin) | 500 | Li6Fe1Cl8 | 17.470 | 13 | −114.22410 |  | 0.0750 |
| VASP | r2scan+rvv10 (spin) | 500 | Li6Fe1Cl8 | 17.470 | 13 | −114.23519 |  | 0.0232 |
| VASP | r2scan+rvv10 (spin) | 600 | Li12Fe2Cl16 | 17.473 | 9 | −228.74011 | 0.289 | 0.0743 |
| VASP | r2scan+rvv10 (spin) | 500 | Fe4Tl4Cl12 | 24.446 | 6 | −364.00562 |  | 0.0540 |
| VASP | r2scan+rvv10 (spin) | 600 | Fe4Tl4Cl12 | 23.689 | 5 | −364.31034 | 0.007 | 0.0294 |
| VASP | r2scan+rvv10 | 500 | Fe4Tl4Cl12 | 23.689 | 6 | −356.76569 |  | 1.1109 |
| VASP | r2scan+rvv10 (spin) | 500 | Fe4Tl4Cl12 | 23.689 | 6 | −364.05126 |  | 0.0395 |
| VASP | r2scan+rvv10 (spin) | 500 | Fe4Tl4Cl12 | 23.689 | 6 | −364.04936 |  | 0.0567 |
| VASP | r2scan+rvv10 (spin) | 500 | Fe4Tl4Cl12 | 23.689 | 6 | −364.05859 |  | 0.0418 |
| VASP | r2scan+rvv10 (spin) | 600 | Fe4Tl4Cl12 | 23.689 | 16 | −364.31813 | 0.157 | 0.0297 |
| VASP | r2scan+rvv10 (spin) | 500 | Li1Cl1 | 16.998 | 10 | −14.03082 |  | 0.0000 |
| VASP | r2scan+rvv10 | 600 | Li1Cl1 | 16.451 | 10 | −14.03993 | −0.006 | 0.0000 |
| VASP | r2scan+rvv10 | 600 | Li1Cl1 | 16.451 | 35 | −14.04104 | 0.012 | 0.0000 |
| VASP | r2scan+rvv10 (spin) | 500 | Tl6Fe2Br10 | 32.414 | 5 | −492.13876 |  | 0.0765 |
| VASP | r2scan+rvv10 (spin) | 600 | Tl6Fe2Br10 | 30.916 | 5 | −492.35903 | 0.005 | 0.0036 |
| VASP | r2scan+rvv10 (spin) | 600 | Tl6Fe2Br10 | 30.916 | 13 | −492.36032 | 0.009 | 0.0054 |
| VASP | r2scan+rvv10 | 500 | Tl6Fe2Br10 | 30.916 | 5 | −485.88595 |  | 0.6630 |
| VASP | r2scan+rvv10 (spin) | 500 | Tl6Fe2Br10 | 30.916 | 5 | −492.22894 |  | 0.0073 |
| VASP | r2scan+rvv10 (spin) | 500 | Tl6Fe2Br10 | 30.916 | 5 | −492.23141 |  | 0.0074 |
| VASP | r2scan+rvv10 (spin) | 500 | Tl12Fe4Br20 | 30.916 | 4 | −984.45218 |  | 0.0093 |
| VASP | r2scan+rvv10 (spin) | 600 | Tl6Fe2Br10 | 30.916 | 9 | −492.36275 | 0.005 | 0.0078 |
| VASP | r2scan+rvv10 (spin) | 500 | Li1Sc1Tl2Cl6 | 25.086 | 4 | −176.68601 |  | 0.0168 |
| VASP | r2scan+rvv10 | 600 | Li1Sc1Tl2Cl6 | 24.441 | 3 | −176.72897 | 0.033 | 0.0002 |
| VASP | r2scan+rvv10 | 600 | Li1Sc1Tl2Cl6 | 24.441 | 10 | −176.72917 | 0.074 | 0.0013 |
| VASP | r2scan+rvv10 (spin) | 500 | Tl6Sc2Cl12 | 28.131 | 5 | −446.91827 |  | 0.0539 |
| VASP | r2scan+rvv10 | 600 | Tl6Sc2Cl12 | 27.019 | 5 | −447.03271 | 0.059 | 0.0052 |
| VASP | r2scan+rvv10 | 600 | Tl6Sc2Cl12 | 27.019 | 12 | −447.03579 | 0.103 | 0.0045 |
| VASP | r2scan+rvv10 (spin) | 500 | Fe1Br2 | 27.713 | 12 | −43.23833 |  | 0.0829 |
| VASP | r2scan+rvv10 (spin) | 600 | Fe1Br2 | 24.660 | 24 | −43.35146 | 0.010 | 0.0027 |
| VASP | r2scan+rvv10 (spin) | 600 | Fe1Br2 | 24.644 | 24 | −43.35137 | 0.007 | 0.0002 |
| VASP | r2scan+rvv10 | 500 | Fe1Br2 | 24.644 | 31 | −41.86007 |  | 1.3233 |
| VASP | r2scan+rvv10 (spin) | 500 | Fe1Br2 | 24.644 | 31 | −43.30689 |  | 0.0009 |
| VASP | r2scan+rvv10 (spin) | 500 | Fe2Br4 | 24.644 | 43 | −86.82519 |  | 0.0685 |
| VASP | r2scan+rvv10 (spin) | 500 | Fe1Br2 | 24.644 | 38 | −43.30622 |  | 0.0004 |
| VASP | r2scan+rvv10 (spin) | 500 | Fe2Br4 | 24.644 | 19 | −86.61919 |  | 0.0047 |
| VASP | r2scan+rvv10 (spin) | 500 | Fe2Br4 | 24.644 | 39 | −86.46295 |  | 0.0674 |
| VASP | r2scan+rvv10 (spin) | 500 | Fe1Br2 | 24.640 | 47 | −43.28782 |  | 0.0412 |
| VASP | r2scan+rvv10 (spin) | 500 | Fe1Br2 | 24.644 | 24 | −43.29173 |  | 0.0047 |
| VASP | r2scan+rvv10 (spin) | 500 | Fe1Br2 | 24.640 | 47 | −43.28957 |  | 0.0383 |
| VASP | r2scan+rvv10 (spin) | 500 | Fe2Br4 | 24.640 | 38 | −86.84476 |  | 0.0881 |
| VASP | r2scan+rvv10 (spin) | 500 | Fe2Br4 | 24.640 | 38 | −86.83914 |  | 0.0330 |
| VASP | r2scan+rvv10 (spin) | 600 | Fe2Br4 | 25.052 | 13 | −86.94246 | −0.029 | 0.0115 |
| VASP | r2scan+rvv10 (spin) | 600 | Fe2Br4 | 24.991 | 23 | −86.96819 | 0.018 | 0.0040 |
| VASP | r2scan+rvv10 (spin) | 600 | Fe2Br4 | 25.052 | 40 | −86.57682 | −0.470 | 0.1214 |
| VASP | r2scan+rvv10 (spin) | 600 | Fe2Br4 | 25.052 | 85 | −86.57716 | −0.473 | 0.1219 |
| VASP | r2scan+rvv10 (spin) | 600 | Fe2Br4 | 25.056 | 85 | −86.94356 | 0.019 | 0.0056 |
| VASP | r2scan+rvv10 (spin) | 600 | Fe2Br4 | 24.991 | 68 | −86.96905 | 0.156 | 0.0034 |
| VASP | r2scan+rvv10 (spin) | 500 | Fe1Br2 | 27.713 | 28 | −43.25767 |  | 0.0823 |
| VASP | r2scan+rvv10 (spin) | 500 | Fe2Br4 | 27.713 | 34 | −86.74735 |  | 0.0637 |
| VASP | r2scan+rvv10 (spin) | 500 | Fe1Br2 | 27.713 | 29 | −43.26091 |  | 0.0846 |
| VASP | r2scan+rvv10 (spin) | 500 | Fe1Br2 | 24.991 | 56 | −43.28453 |  | 0.0624 |
| VASP | r2scan+rvv10 (spin) | 500 | Fe2Br4 | 24.991 | 28 | −86.45812 |  | 0.0638 |
| VASP | r2scan+rvv10 (spin) | 500 | Fe1Br2 | 24.991 | 56 | −43.42173 |  | 0.0367 |
| VASP | r2scan+rvv10 (spin) | 500 | Fe2Br4 | 24.991 | 28 | −86.84289 |  | 0.0341 |
| VASP | r2scan+rvv10 (spin) | 500 | Fe2Br4 | 24.991 | 28 | −86.85354 |  | 0.0038 |
| VASP | r2scan+rvv10 (spin) | 500 | Fe2Br4 | 24.991 | 28 | −86.85074 |  | 0.0460 |
| VASP | r2scan+rvv10 (spin) | 600 | Fe2Br4 | 24.991 | 68 | −86.96562 | 0.148 | 0.0455 |
| VASP | r2scan+rvv10 (spin) | 500 | Li4Fe2Cl8 | 19.862 | 6 | −116.25334 |  | 0.0418 |
| VASP | r2scan+rvv10 (spin) | 600 | Li4Fe2Cl8 | 19.424 | 6 | −116.41503 | −0.009 | 0.0028 |
| VASP | r2scan+rvv10 | 500 | Li4Fe2Cl8 | 19.424 | 6 | −112.67739 |  | 1.0481 |
| VASP | r2scan+rvv10 (spin) | 500 | Li4Fe2Cl8 | 19.424 | 6 | −116.26762 |  | 0.0152 |
| VASP | r2scan+rvv10 (spin) | 500 | Li4Fe2Cl8 | 19.424 | 6 | −116.24895 |  | 0.0310 |
| VASP | r2scan+rvv10 (spin) | 500 | Li8Fe4Cl16 | 19.424 | 5 | −232.51712 |  | 0.0308 |
| VASP | r2scan+rvv10 (spin) | 500 | Li8Fe4Cl16 | 19.424 | 8 | −232.54861 |  | 0.0213 |
| VASP | r2scan+rvv10 (spin) | 500 | Li4Fe2Cl8 | 19.424 | 11 | −116.26857 |  | 0.0155 |
| VASP | r2scan+rvv10 (spin) | 600 | Li4Fe2Cl8 | 19.424 | 18 | −116.41509 | 0.109 | 0.0025 |
| VASP | r2scan+rvv10 (spin) | 500 | Li2Sc2Tl4Br12 | 29.657 | 5 | −433.02147 |  | 0.0467 |
| VASP | r2scan+rvv10 | 600 | Li2Sc2Tl4Br12 | 28.857 | 5 | −433.10142 | 0.019 | 0.0118 |
| VASP | r2scan+rvv10 | 600 | Li2Sc2Tl4Br12 | 28.857 | 14 | −433.10355 | 0.025 | 0.0118 |
| VASP | r2scan+rvv10 (spin) | 500 | Fe1Br2 | 26.829 | 10 | −43.28601 |  | 0.0400 |
| VASP | r2scan+rvv10 (spin) | 600 | Fe1Br2 | 24.727 | 16 | −43.35136 | −0.005 | 0.0005 |
| VASP | r2scan+rvv10 (spin) | 600 | Fe1Br2 | 24.700 | 16 | −43.35136 | 0.013 | 0.0001 |
| VASP | r2scan+rvv10 | 500 | Fe1Br2 | 24.700 | 28 | −41.85965 |  | 1.3177 |
| VASP | r2scan+rvv10 (spin) | 500 | Fe1Br2 | 24.700 | 28 | −43.30188 |  | 0.0004 |
| VASP | r2scan+rvv10 (spin) | 500 | Fe2Br4 | 24.700 | 46 | −86.82164 |  | 0.0687 |
| VASP | r2scan+rvv10 (spin) | 500 | Fe1Br2 | 24.700 | 35 | −43.31158 |  | 0.0071 |
| VASP | r2scan+rvv10 (spin) | 500 | Fe2Br4 | 24.700 | 16 | −86.60839 |  | 0.0032 |
| VASP | r2scan+rvv10 (spin) | 500 | Fe2Br4 | 24.700 | 42 | −86.82396 |  | 0.0691 |
| VASP | r2scan+rvv10 (spin) | 500 | Fe1Br2 | 24.696 | 34 | −43.28810 |  | 0.0449 |
| VASP | r2scan+rvv10 (spin) | 500 | Fe1Br2 | 24.700 | 16 | −43.29154 |  | 0.0041 |
| VASP | r2scan+rvv10 (spin) | 500 | Fe1Br2 | 24.696 | 34 | −43.28924 |  | 0.0421 |
| VASP | r2scan+rvv10 (spin) | 500 | Fe2Br4 | 24.696 | 20 | −86.45155 |  | 0.0426 |
| VASP | r2scan+rvv10 (spin) | 500 | Fe2Br4 | 24.696 | 20 | −86.79149 |  | 0.0697 |
| VASP | r2scan+rvv10 (spin) | 600 | Fe2Br4 | 25.124 | 13 | −86.96435 | 0.027 | 0.0047 |
| VASP | r2scan+rvv10 (spin) | 600 | Fe2Br4 | 25.124 | 42 | −86.96495 | 0.156 | 0.0058 |
| VASP | r2scan+rvv10 (spin) | 500 | Fe1Cl2 | 23.058 | 25 | −30.03874 |  | 0.0493 |
| VASP | r2scan+rvv10 (spin) | 600 | Fe1Cl2 | 21.059 | 25 | −30.13235 | 0.005 | 0.0031 |
| VASP | r2scan+rvv10 (spin) | 600 | Fe1Cl2 | 20.606 | 32 | −30.03833 | −0.026 | 0.0030 |
| VASP | r2scan+rvv10 (spin) | 600 | Fe1Cl2 | 20.578 | 36 | −30.04468 | 0.000 | 0.0048 |
| VASP | r2scan+rvv10 | 500 | Fe1Cl2 | 20.578 | 70 | −28.55779 |  | 1.4083 |
| VASP | r2scan+rvv10 (spin) | 500 | Fe1Cl2 | 20.578 | 70 | −29.97915 |  | 0.0075 |
| VASP | r2scan+rvv10 (spin) | 500 | Fe2Cl4 | 20.578 | 36 | −60.06620 |  | 0.0949 |
| VASP | r2scan+rvv10 (spin) | 500 | Fe1Cl2 | 20.578 | 72 | −29.97831 |  | 0.0137 |
| VASP | r2scan+rvv10 (spin) | 500 | Fe2Cl4 | 20.578 | 39 | −59.96005 |  | 0.0178 |
| VASP | r2scan+rvv10 (spin) | 500 | Fe2Cl4 | 20.578 | 39 | −59.75030 |  | 0.0997 |
| VASP | r2scan+rvv10 (spin) | 500 | Fe4Cl8 | 20.578 | 24 | −120.21717 |  | 0.0834 |
| VASP | r2scan+rvv10 (spin) | 500 | Fe1Cl2 | 20.578 | 78 | −29.98456 |  | 0.0088 |
| VASP | r2scan+rvv10 (spin) | 600 | Fe4Cl8 | 21.014 | 9 | −120.51479 | 0.003 | 0.0054 |
| VASP | r2scan+rvv10 (spin) | 500 | Fe1Cl2 | 23.058 | 53 | −29.93881 |  | 0.0543 |
| VASP | r2scan+rvv10 (spin) | 500 | Fe2Cl4 | 23.058 | 36 | −59.69064 |  | 0.1345 |
| VASP | r2scan+rvv10 (spin) | 500 | Fe1Cl2 | 23.058 | 72 | −29.93880 |  | 0.0543 |
